# Phonons of S5 in DFT: Be6Si2SeCl24

Calculated with VASP (r²SCAN+rVV10) and phonopy.

## The displacements

| Run | Atom | Displacement (Å) | Energy above the undisplaced cell (meV) | Restoring force over displacement (eV/Å²) | Electronic steps |
| --- | --- | --- | --- | --- | --- |
| 1 | Be 1 | 0.0066 −0.0189 0.0000 | 1.59 | 8.097 | 11 |
| 2 | Be 1 | −0.0200 −0.0000 0.0000 | 1.38 | 6.731 | 11 |
| 3 | Be 1 | −0.0036 −0.0045 −0.0192 | 1.65 | 8.166 | 11 |
| 4 | Be 3 | 0.0066 −0.0189 0.0000 | 1.88 | 9.277 | 11 |
| 5 | Be 3 | −0.0200 −0.0000 0.0000 | 1.70 | 8.398 | 11 |
| 6 | Be 3 | −0.0036 −0.0045 −0.0192 | 1.88 | 9.539 | 11 |
| 7 | Be 5 | 0.0066 −0.0189 0.0000 | 1.94 | 10.024 | 11 |
| 8 | Be 5 | −0.0200 −0.0000 0.0000 | 1.74 | 8.894 | 11 |
| 9 | Be 5 | −0.0036 −0.0045 −0.0192 | 1.75 | 8.736 | 11 |
| 10 | Be 7 | 0.0066 −0.0189 0.0000 | 1.66 | 8.241 | 11 |
| 11 | Be 7 | −0.0200 −0.0000 0.0000 | 1.73 | 8.355 | 11 |
| 12 | Be 7 | −0.0036 −0.0045 −0.0192 | 1.46 | 7.465 | 11 |
| 13 | Be 9 | 0.0066 −0.0189 0.0000 | 1.99 | 10.084 | 11 |
| 14 | Be 9 | −0.0200 −0.0000 0.0000 | 1.65 | 8.352 | 11 |
| 15 | Be 9 | −0.0036 −0.0045 −0.0192 | 1.86 | 9.275 | 11 |
| 16 | Be 11 | 0.0066 −0.0189 0.0000 | 2.06 | 9.445 | 11 |
| 17 | Be 11 | −0.0200 −0.0000 0.0000 | 1.69 | 8.141 | 11 |
| 18 | Be 11 | −0.0036 −0.0045 −0.0192 | 1.76 | 9.073 | 11 |
| 19 | Si 13 | 0.0066 −0.0189 0.0000 | 4.93 | 24.450 | 11 |
| 20 | Si 13 | −0.0200 −0.0000 0.0000 | 5.09 | 25.271 | 11 |
| 21 | Si 13 | −0.0036 −0.0045 −0.0192 | 5.32 | 26.903 | 11 |
| 22 | Si 15 | 0.0066 −0.0189 0.0000 | 4.96 | 24.302 | 11 |
| 23 | Si 15 | −0.0200 −0.0000 0.0000 | 5.11 | 25.424 | 11 |
| 24 | Si 15 | −0.0036 −0.0045 −0.0192 | 5.24 | 26.573 | 11 |
| 25 | Cl 17 | 0.0066 −0.0189 0.0000 | 1.23 | 6.729 | 11 |
| 26 | Cl 17 | −0.0200 −0.0000 0.0000 | 1.39 | 7.081 | 11 |
| 27 | Cl 17 | −0.0036 −0.0045 −0.0192 | 0.60 | 3.151 | 11 |
| 28 | Cl 19 | 0.0066 −0.0189 0.0000 | 1.82 | 8.744 | 11 |
| 29 | Cl 19 | −0.0200 −0.0000 0.0000 | 0.76 | 3.485 | 11 |
| 30 | Cl 19 | −0.0036 −0.0045 −0.0192 | 1.86 | 8.752 | 11 |
| 31 | Cl 21 | 0.0066 −0.0189 0.0000 | 1.05 | 5.870 | 11 |
| 32 | Cl 21 | −0.0200 −0.0000 0.0000 | 1.38 | 6.484 | 11 |
| 33 | Cl 21 | −0.0036 −0.0045 −0.0192 | 0.66 | 3.190 | 11 |
| 34 | Cl 23 | 0.0066 −0.0189 0.0000 | 1.04 | 5.094 | 11 |
| 35 | Cl 23 | −0.0200 −0.0000 0.0000 | 1.72 | 8.909 | 11 |
| 36 | Cl 23 | −0.0036 −0.0045 −0.0192 | 0.99 | 4.794 | 11 |
| 37 | Cl 25 | 0.0066 −0.0189 0.0000 | 3.99 | 19.778 | 11 |
| 38 | Cl 25 | −0.0200 −0.0000 0.0000 | 1.11 | 5.440 | 11 |
| 39 | Cl 25 | −0.0036 −0.0045 −0.0192 | 0.67 | 3.381 | 11 |
| 40 | Cl 27 | 0.0066 −0.0189 0.0000 | 0.67 | 3.430 | 11 |
| 41 | Cl 27 | −0.0200 −0.0000 0.0000 | 0.82 | 4.015 | 11 |
| 42 | Cl 27 | −0.0036 −0.0045 −0.0192 | 1.56 | 7.846 | 11 |
| 43 | Cl 29 | 0.0066 −0.0189 0.0000 | 0.72 | 3.559 | 11 |
| 44 | Cl 29 | −0.0200 −0.0000 0.0000 | 3.70 | 19.140 | 11 |
| 45 | Cl 29 | −0.0036 −0.0045 −0.0192 | 1.26 | 6.594 | 11 |
| 46 | Cl 31 | 0.0066 −0.0189 0.0000 | 1.78 | 8.992 | 11 |
| 47 | Cl 31 | −0.0200 −0.0000 0.0000 | 1.19 | 6.139 | 11 |
| 48 | Cl 31 | −0.0036 −0.0045 −0.0192 | 0.55 | 3.194 | 11 |
| 49 | Cl 33 | 0.0066 −0.0189 0.0000 | 0.84 | 4.836 | 11 |
| 50 | Cl 33 | −0.0200 −0.0000 0.0000 | 1.87 | 9.382 | 11 |
| 51 | Cl 33 | −0.0036 −0.0045 −0.0192 | 0.97 | 4.389 | 11 |
| 52 | Cl 35 | 0.0066 −0.0189 0.0000 | 1.95 | 9.412 | 11 |
| 53 | Cl 35 | −0.0200 −0.0000 0.0000 | 0.77 | 4.062 | 11 |
| 54 | Cl 35 | −0.0036 −0.0045 −0.0192 | 1.65 | 8.070 | 11 |
| 55 | Cl 37 | 0.0066 −0.0189 0.0000 | 1.20 | 7.795 | 11 |
| 56 | Cl 37 | −0.0200 −0.0000 0.0000 | 1.06 | 5.021 | 11 |
| 57 | Cl 37 | −0.0036 −0.0045 −0.0192 | 1.56 | 6.787 | 11 |
| 58 | Cl 39 | 0.0066 −0.0189 0.0000 | 1.03 | 5.160 | 11 |
| 59 | Cl 39 | −0.0200 −0.0000 0.0000 | 1.95 | 9.976 | 11 |
| 60 | Cl 39 | −0.0036 −0.0045 −0.0192 | 0.94 | 4.781 | 11 |
| 61 | Cl 41 | 0.0066 −0.0189 0.0000 | 0.98 | 4.589 | 11 |
| 62 | Cl 41 | −0.0200 −0.0000 0.0000 | 1.53 | 8.423 | 11 |
| 63 | Cl 41 | −0.0036 −0.0045 −0.0192 | 0.81 | 3.238 | 11 |
| 64 | Cl 43 | 0.0066 −0.0189 0.0000 | 0.69 | 3.330 | 11 |
| 65 | Cl 43 | −0.0200 −0.0000 0.0000 | 0.47 | 2.255 | 11 |
| 66 | Cl 43 | −0.0036 −0.0045 −0.0192 | 3.91 | 18.832 | 11 |
| 67 | Cl 45 | 0.0066 −0.0189 0.0000 | 1.56 | 5.909 | 11 |
| 68 | Cl 45 | −0.0200 −0.0000 0.0000 | 0.83 | 4.101 | 11 |
| 69 | Cl 45 | −0.0036 −0.0045 −0.0192 | 0.61 | 3.281 | 11 |
| 70 | Cl 47 | 0.0066 −0.0189 0.0000 | 1.84 | 9.451 | 11 |
| 71 | Cl 47 | −0.0200 −0.0000 0.0000 | 0.86 | 4.083 | 11 |
| 72 | Cl 47 | −0.0036 −0.0045 −0.0192 | 1.73 | 9.053 | 11 |
| 73 | Cl 49 | 0.0066 −0.0189 0.0000 | 0.85 | 4.544 | 11 |
| 74 | Cl 49 | −0.0200 −0.0000 0.0000 | 1.96 | 9.278 | 11 |
| 75 | Cl 49 | −0.0036 −0.0045 −0.0192 | 0.78 | 4.099 | 11 |
| 76 | Cl 51 | 0.0066 −0.0189 0.0000 | 1.05 | 4.924 | 11 |
| 77 | Cl 51 | −0.0200 −0.0000 0.0000 | 0.74 | 3.700 | 11 |
| 78 | Cl 51 | −0.0036 −0.0045 −0.0192 | 1.76 | 8.480 | 11 |
| 79 | Cl 53 | 0.0066 −0.0189 0.0000 | 1.13 | 6.153 | 11 |
| 80 | Cl 53 | −0.0200 −0.0000 0.0000 | 1.25 | 6.031 | 11 |
| 81 | Cl 53 | −0.0036 −0.0045 −0.0192 | 0.76 | 3.825 | 11 |
| 82 | Cl 55 | 0.0066 −0.0189 0.0000 | 0.91 | 4.257 | 11 |
| 83 | Cl 55 | −0.0200 −0.0000 0.0000 | 1.96 | 10.251 | 11 |
| 84 | Cl 55 | −0.0036 −0.0045 −0.0192 | 0.83 | 4.191 | 11 |
| 85 | Cl 57 | 0.0066 −0.0189 0.0000 | 3.93 | 19.861 | 11 |
| 86 | Cl 57 | −0.0200 −0.0000 0.0000 | 1.26 | 5.831 | 11 |
| 87 | Cl 57 | −0.0036 −0.0045 −0.0192 | 0.58 | 2.963 | 11 |
| 88 | Cl 59 | 0.0066 −0.0189 0.0000 | 0.65 | 3.175 | 11 |
| 89 | Cl 59 | −0.0200 −0.0000 0.0000 | 0.47 | 2.336 | 11 |
| 90 | Cl 59 | −0.0036 −0.0045 −0.0192 | 3.79 | 18.351 | 11 |
| 91 | Cl 61 | 0.0066 −0.0189 0.0000 | 0.71 | 3.334 | 11 |
| 92 | Cl 61 | −0.0200 −0.0000 0.0000 | 3.66 | 19.227 | 11 |
| 93 | Cl 61 | −0.0036 −0.0045 −0.0192 | 1.13 | 5.865 | 11 |
| 94 | Cl 63 | 0.0066 −0.0189 0.0000 | 1.85 | 9.298 | 11 |
| 95 | Cl 63 | −0.0200 −0.0000 0.0000 | 0.78 | 3.804 | 11 |
| 96 | Cl 63 | −0.0036 −0.0045 −0.0192 | 1.89 | 9.816 | 11 |
| 97 | Se 65 | 0.0066 −0.0189 0.0000 | 2.86 | 14.691 | 11 |
| 98 | Se 65 | −0.0200 −0.0000 0.0000 | 3.10 | 15.441 | 11 |
| 99 | Se 65 | −0.0036 −0.0045 −0.0192 | 2.48 | 13.773 | 11 |
| 100 | Be 1 | −0.0066 0.0189 −0.0000 | 1.64 | 8.043 | 11 |
| 101 | Be 1 | 0.0200 0.0000 −0.0000 | 1.35 | 6.927 | 11 |
| 102 | Be 1 | 0.0036 0.0045 0.0192 | 1.71 | 8.632 | 11 |
| 103 | Be 3 | −0.0066 0.0189 −0.0000 | 1.94 | 9.867 | 11 |
| 104 | Be 3 | 0.0200 0.0000 −0.0000 | 1.76 | 8.900 | 11 |
| 105 | Be 3 | 0.0036 0.0045 0.0192 | 1.80 | 8.921 | 11 |
| 106 | Be 5 | −0.0066 0.0189 −0.0000 | 1.95 | 9.454 | 11 |
| 107 | Be 5 | 0.0200 0.0000 −0.0000 | 1.73 | 8.473 | 11 |
| 108 | Be 5 | 0.0036 0.0045 0.0192 | 1.84 | 9.271 | 11 |
| 109 | Be 7 | −0.0066 0.0189 −0.0000 | 1.75 | 8.837 | 11 |
| 110 | Be 7 | 0.0200 0.0000 −0.0000 | 1.71 | 8.831 | 11 |
| 111 | Be 7 | 0.0036 0.0045 0.0192 | 1.41 | 6.887 | 11 |
| 112 | Be 9 | −0.0066 0.0189 −0.0000 | 1.91 | 9.447 | 11 |
| 113 | Be 9 | 0.0200 0.0000 −0.0000 | 1.59 | 7.876 | 11 |
| 114 | Be 9 | 0.0036 0.0045 0.0192 | 1.97 | 9.925 | 11 |
| 115 | Be 11 | −0.0066 0.0189 −0.0000 | 1.82 | 9.934 | 11 |
| 116 | Be 11 | 0.0200 0.0000 −0.0000 | 1.63 | 8.464 | 11 |
| 117 | Be 11 | 0.0036 0.0045 0.0192 | 1.76 | 8.548 | 11 |
| 118 | Si 13 | −0.0066 0.0189 −0.0000 | 5.19 | 26.203 | 11 |
| 119 | Si 13 | 0.0200 0.0000 −0.0000 | 5.30 | 26.696 | 11 |
| 120 | Si 13 | 0.0036 0.0045 0.0192 | 5.08 | 25.109 | 11 |
| 121 | Si 15 | −0.0066 0.0189 −0.0000 | 5.11 | 26.058 | 11 |
| 122 | Si 15 | 0.0200 0.0000 −0.0000 | 5.36 | 26.940 | 11 |
| 123 | Si 15 | 0.0036 0.0045 0.0192 | 5.02 | 24.741 | 11 |
| 124 | Cl 17 | −0.0066 0.0189 −0.0000 | 1.49 | 6.818 | 11 |
| 125 | Cl 17 | 0.0200 0.0000 −0.0000 | 1.39 | 6.797 | 11 |
| 126 | Cl 17 | 0.0036 0.0045 0.0192 | 0.66 | 3.145 | 11 |
| 127 | Cl 19 | −0.0066 0.0189 −0.0000 | 1.80 | 9.361 | 11 |
| 128 | Cl 19 | 0.0200 0.0000 −0.0000 | 0.63 | 3.481 | 11 |
| 129 | Cl 19 | 0.0036 0.0045 0.0192 | 1.77 | 9.403 | 11 |
| 130 | Cl 21 | −0.0066 0.0189 −0.0000 | 1.32 | 5.895 | 11 |
| 131 | Cl 21 | 0.0200 0.0000 −0.0000 | 1.23 | 6.577 | 11 |
| 132 | Cl 21 | 0.0036 0.0045 0.0192 | 0.62 | 3.224 | 11 |
| 133 | Cl 23 | −0.0066 0.0189 −0.0000 | 0.96 | 4.873 | 11 |
| 134 | Cl 23 | 0.0200 0.0000 −0.0000 | 1.76 | 8.513 | 11 |
| 135 | Cl 23 | 0.0036 0.0045 0.0192 | 0.93 | 4.806 | 11 |
| 136 | Cl 25 | −0.0066 0.0189 −0.0000 | 3.60 | 18.172 | 11 |
| 137 | Cl 25 | 0.0200 0.0000 −0.0000 | 1.06 | 5.425 | 11 |
| 138 | Cl 25 | 0.0036 0.0045 0.0192 | 0.69 | 3.428 | 11 |
| 139 | Cl 27 | −0.0066 0.0189 −0.0000 | 0.69 | 3.370 | 11 |
| 140 | Cl 27 | 0.0200 0.0000 −0.0000 | 0.78 | 3.998 | 11 |
| 141 | Cl 27 | 0.0036 0.0045 0.0192 | 1.47 | 7.322 | 11 |
| 142 | Cl 29 | −0.0066 0.0189 −0.0000 | 0.71 | 3.567 | 11 |
| 143 | Cl 29 | 0.0200 0.0000 −0.0000 | 3.66 | 17.631 | 11 |
| 144 | Cl 29 | 0.0036 0.0045 0.0192 | 1.37 | 6.543 | 11 |
| 145 | Cl 31 | −0.0066 0.0189 −0.0000 | 1.70 | 8.422 | 11 |
| 146 | Cl 31 | 0.0200 0.0000 −0.0000 | 1.29 | 6.257 | 11 |
| 147 | Cl 31 | 0.0036 0.0045 0.0192 | 0.73 | 3.241 | 11 |
| 148 | Cl 33 | −0.0066 0.0189 −0.0000 | 1.14 | 5.041 | 11 |
| 149 | Cl 33 | 0.0200 0.0000 −0.0000 | 1.98 | 9.885 | 11 |
| 150 | Cl 33 | 0.0036 0.0045 0.0192 | 0.80 | 4.474 | 11 |
| 151 | Cl 35 | −0.0066 0.0189 −0.0000 | 1.93 | 10.004 | 11 |
| 152 | Cl 35 | 0.0200 0.0000 −0.0000 | 0.85 | 4.087 | 11 |
| 153 | Cl 35 | 0.0036 0.0045 0.0192 | 1.68 | 8.616 | 11 |
| 154 | Cl 37 | −0.0066 0.0189 −0.0000 | 2.00 | 8.192 | 11 |
| 155 | Cl 37 | 0.0200 0.0000 −0.0000 | 0.93 | 4.903 | 11 |
| 156 | Cl 37 | 0.0036 0.0045 0.0192 | 1.10 | 6.471 | 11 |
| 157 | Cl 39 | −0.0066 0.0189 −0.0000 | 1.04 | 5.158 | 11 |
| 158 | Cl 39 | 0.0200 0.0000 −0.0000 | 1.94 | 9.483 | 11 |
| 159 | Cl 39 | 0.0036 0.0045 0.0192 | 0.96 | 4.723 | 11 |
| 160 | Cl 41 | −0.0066 0.0189 −0.0000 | 0.84 | 4.499 | 11 |
| 161 | Cl 41 | 0.0200 0.0000 −0.0000 | 1.95 | 9.056 | 11 |
| 162 | Cl 41 | 0.0036 0.0045 0.0192 | 0.49 | 3.239 | 11 |
| 163 | Cl 43 | −0.0066 0.0189 −0.0000 | 0.64 | 3.328 | 11 |
| 164 | Cl 43 | 0.0200 0.0000 −0.0000 | 0.43 | 2.217 | 11 |
| 165 | Cl 43 | 0.0036 0.0045 0.0192 | 3.97 | 20.576 | 11 |
| 166 | Cl 45 | −0.0066 0.0189 −0.0000 | 0.76 | 5.648 | 11 |
| 167 | Cl 45 | 0.0200 0.0000 −0.0000 | 0.80 | 4.052 | 11 |
| 168 | Cl 45 | 0.0036 0.0045 0.0192 | 0.71 | 3.274 | 11 |
| 169 | Cl 47 | −0.0066 0.0189 −0.0000 | 1.80 | 8.789 | 11 |
| 170 | Cl 47 | 0.0200 0.0000 −0.0000 | 0.77 | 4.106 | 11 |
| 171 | Cl 47 | 0.0036 0.0045 0.0192 | 1.77 | 8.443 | 11 |
| 172 | Cl 49 | −0.0066 0.0189 −0.0000 | 0.99 | 4.637 | 11 |
| 173 | Cl 49 | 0.0200 0.0000 −0.0000 | 1.86 | 9.791 | 11 |
| 174 | Cl 49 | 0.0036 0.0045 0.0192 | 0.87 | 4.157 | 11 |
| 175 | Cl 51 | −0.0066 0.0189 −0.0000 | 0.97 | 5.177 | 11 |
| 176 | Cl 51 | 0.0200 0.0000 −0.0000 | 0.73 | 3.627 | 11 |
| 177 | Cl 51 | 0.0036 0.0045 0.0192 | 1.74 | 9.062 | 11 |
| 178 | Cl 53 | −0.0066 0.0189 −0.0000 | 1.34 | 6.206 | 11 |
| 179 | Cl 53 | 0.0200 0.0000 −0.0000 | 1.18 | 6.090 | 11 |
| 180 | Cl 53 | 0.0036 0.0045 0.0192 | 0.78 | 3.877 | 11 |
| 181 | Cl 55 | −0.0066 0.0189 −0.0000 | 0.78 | 4.220 | 11 |
| 182 | Cl 55 | 0.0200 0.0000 −0.0000 | 2.02 | 9.644 | 11 |
| 183 | Cl 55 | 0.0036 0.0045 0.0192 | 0.84 | 4.150 | 11 |
| 184 | Cl 57 | −0.0066 0.0189 −0.0000 | 3.66 | 18.060 | 11 |
| 185 | Cl 57 | 0.0200 0.0000 −0.0000 | 1.08 | 5.881 | 11 |
| 186 | Cl 57 | 0.0036 0.0045 0.0192 | 0.61 | 2.994 | 11 |
| 187 | Cl 59 | −0.0066 0.0189 −0.0000 | 0.59 | 3.033 | 11 |
| 188 | Cl 59 | 0.0200 0.0000 −0.0000 | 0.48 | 2.401 | 11 |
| 189 | Cl 59 | 0.0036 0.0045 0.0192 | 3.90 | 20.091 | 11 |
| 190 | Cl 61 | −0.0066 0.0189 −0.0000 | 0.61 | 3.258 | 11 |
| 191 | Cl 61 | 0.0200 0.0000 −0.0000 | 3.72 | 17.655 | 11 |
| 192 | Cl 61 | 0.0036 0.0045 0.0192 | 1.21 | 5.822 | 11 |
| 193 | Cl 63 | −0.0066 0.0189 −0.0000 | 1.74 | 8.703 | 11 |
| 194 | Cl 63 | 0.0200 0.0000 −0.0000 | 0.75 | 3.840 | 11 |
| 195 | Cl 63 | 0.0036 0.0045 0.0192 | 1.90 | 9.158 | 11 |
| 196 | Se 65 | −0.0066 0.0189 −0.0000 | 2.98 | 14.558 | 11 |
| 197 | Se 65 | 0.0200 0.0000 −0.0000 | 3.01 | 15.139 | 11 |
| 198 | Se 65 | 0.0036 0.0045 0.0192 | 3.10 | 14.106 | 11 |

## The run that the report quotes

```
DAV:   5    -0.484602879829E+03    0.49392E-03   -0.33289E-03   616   0.115E-01    0.184E-01
DAV:   6    -0.484602874344E+03    0.54843E-05   -0.70695E-04   616   0.559E-02    0.679E-02
DAV:   7    -0.484602835138E+03    0.39207E-04   -0.19111E-04   624   0.395E-02    0.295E-02
DAV:   8    -0.484602832976E+03    0.21618E-05   -0.13160E-04   608   0.241E-02    0.254E-02
DAV:   9    -0.484602829402E+03    0.35744E-05   -0.21203E-05   616   0.101E-02    0.150E-02
DAV:  10    -0.484602825190E+03    0.42115E-05   -0.30674E-06   440   0.708E-03    0.664E-03
DAV:  11    -0.484602823803E+03    0.13869E-05   -0.47633E-06   456   0.491E-03
   1 F= -.48460282E+03 E0= -.48460282E+03  d E =-.228356E-16
```

```
  FREE ENERGIE OF THE ION-ELECTRON SYSTEM (eV)
  ---------------------------------------------------
  free  energy   TOTEN  =      -484.60282380 eV

  energy  without entropy=     -484.60282380  energy(sigma->0) =     -484.60282380
 POSITION                                       TOTAL-FORCE (eV/Angst)
 -----------------------------------------------------------------------------------
     -6.59968    -13.84334    -11.14333         0.003607     -0.000077     -0.001005
     -0.55701    -13.84062    -11.14565        -0.004385     -0.001643     -0.001019
     -3.75014     -7.52793     -5.16444         0.000284      0.002739      0.000808
     -9.79281     -7.53065     -5.16212         0.001566     -0.004130      0.001239
     -4.79289     -6.03213     -7.04780        -0.001479     -0.003342      0.003450
    -10.83556     -6.03486     -7.04548        -0.001793     -0.003261     -0.002801
     -7.59350    -10.33516     -1.28291         0.002532      0.003537      0.000249
     -1.55083    -10.33244     -1.28522         0.003502      0.001215     -0.002719
     -2.61860     -8.92786     -3.25464         0.001239     -0.000042     -0.000362
     -8.66127     -8.93058     -3.25232        -0.003871      0.001507     -0.001256
     -5.73362     -4.30557     -8.80245         0.002943      0.008665     -0.006450
    -11.77629     -4.30829     -8.80013         0.002034      0.008619     -0.002992
     -7.82481     -8.70061    -11.11812         0.004119      0.000006     -0.002699
     -1.78214     -8.69789    -11.12044        -0.002171     -0.004050      0.004601
     -1.70860     -3.18042     -3.25754        -0.540087     -0.003233     -0.008449
     -7.77127     -3.18315     -3.25521         0.017826      0.002394     -0.001983
     -0.51354     -0.45163     -0.30961         0.003162     -0.008815     -0.000266
     -6.55621     -0.45435     -0.30729        -0.002931     -0.008073      0.001511
     -3.82231     -7.81744     -7.17845         0.003320      0.002681      0.001222
     -9.86498     -7.82016     -7.17613         0.002587      0.004823      0.003366
     -8.87161    -10.12264    -10.09021         0.002969     -0.006766      0.003423
     -2.82894    -10.11992    -10.09253         0.005011     -0.003799      0.000642
     -5.63405    -10.07650     -0.74913        -0.003325      0.000375      0.001848
      0.40862    -10.07378     -0.75145        -0.002192      0.001506      0.003712
     -8.70946     -6.91296    -10.80750         0.000043      0.005332     -0.001276
     -2.66679     -6.91024    -10.80982         0.001436      0.006317     -0.002218
     -6.00488    -12.64545     -9.65589         0.000748     -0.000243      0.001523
      0.03779    -12.64273     -9.65820         0.002082     -0.000241      0.000308
     -5.91851     -8.64885    -10.47214        -0.005539     -0.001360     -0.001428
      0.12416     -8.64613    -10.47446        -0.003780     -0.000750     -0.002439
     -6.90589     -2.76026     -8.34413        -0.002907      0.000138     -0.003450
    -12.94856     -2.76299     -8.34181        -0.001835      0.000299     -0.004598
     -6.57874     -6.00908     -7.98782        -0.001900     -0.007624      0.005990
     -0.53607     -6.00636     -7.99014        -0.000813     -0.007628      0.006211
     -7.66052    -10.68127     -3.31970         0.000967     -0.001425     -0.000174
     -1.61785    -10.67854     -3.32201        -0.001980      0.000892      0.000770
     -4.55718     -1.68172     -6.10749         0.002667     -0.017088      0.015539
    -10.59985     -1.68444     -6.10517         0.007204     -0.021434      0.017435
     -3.87903     -4.48451     -7.94763         0.000153      0.000422      0.000118
     -9.92170     -4.48724     -7.94531        -0.001174      0.000039     -0.000044
     -3.42524    -11.32070     -6.42101        -0.009492      0.000627      0.010111
     -9.46791    -11.32342     -6.41869        -0.007731     -0.000586      0.009459
     -1.81387     -3.75243     -5.19262         0.033394      0.005486      0.017258
     -7.85654     -3.75515     -5.19030        -0.001223      0.002116      0.004000
     -6.59767     -9.95420     -7.21236         0.001243      0.019990     -0.007671
     -0.55500     -9.95147     -7.21468         0.001391      0.021257     -0.007684
     -4.81259     -5.80966     -5.01892         0.002909     -0.000058     -0.005269
    -10.85527     -5.81238     -5.01660         0.001208      0.002536     -0.001834
     -4.51160     -9.01537     -4.01686         0.002814     -0.003110     -0.002672
      1.53107     -9.01265     -4.01918         0.005264     -0.001017     -0.003316
     -5.45486     -4.35655    -10.80734         0.000751      0.003383      0.003253
    -11.49753     -4.35927    -10.80502        -0.000231      0.001730      0.001601
     -2.66686     -4.53241     -2.08680         0.094848      0.083717     -0.075723
     -8.70953     -4.53513     -2.08448        -0.002883     -0.007006      0.003062
     -7.89984     -7.46291     -4.43657        -0.002694      0.002791     -0.000258
     -1.85717     -7.46019     -4.43889        -0.002947      0.001936     -0.000965
     -2.66373     -1.39355     -3.07967         0.093841     -0.109869     -0.015028
     -8.70640     -1.39627     -3.07735        -0.000336      0.004557     -0.002242
     -5.64797     -6.44913     -1.39709        -0.000101      0.001980      0.004151
      0.39470     -6.44641     -1.39941         0.001140      0.001687      0.000811
     -5.83559     -3.01753     -2.71170        -0.013019     -0.000718     -0.003115
      0.20708     -3.01481     -2.71402         0.310722      0.025217      0.082133
     -2.51278     -8.52440     -1.27389         0.001039      0.001467     -0.001765
     -8.55545     -8.52712     -1.27157         0.001398      0.000702     -0.002382
     -7.68826    -11.84286     -7.58657        -0.003852      0.000712     -0.018778
     -1.64559    -11.84014     -7.58889         0.002710     -0.006007     -0.013475
 -----------------------------------------------------------------------------------
    total drift:                                0.000970     -0.002043     -0.000218
```

## Frequencies at the wave vectors that the supercell holds, in THz

(0.500, 0.500, 0.000): 0.98 1.05 1.20 1.28 1.34 1.40 1.41 1.43 1.51 1.53 1.70 1.72 1.79 1.88 1.93 2.01 2.06 2.14 2.26 2.29 2.34 2.43 2.51 2.62 2.66 2.72 2.87 3.02 3.28 3.38 3.52 3.63 3.71 3.93 4.04 4.14 4.25 4.27 4.62 4.64 4.67 4.71 4.78 4.88 4.98 5.07 5.18 5.37 5.50 5.72 5.83 5.99 6.17 6.22 6.47 6.54 6.55 6.64 6.66 6.68 6.72 6.82 6.94 8.08 8.55 8.90 9.30 9.63 9.89 9.92 10.05 10.50 11.79 12.21 12.38 12.40 12.50 12.55 12.66 13.15 13.32 15.56 15.74 16.41 17.20 17.45 17.60 17.62 17.88 17.97 18.06 18.16 18.30 18.54 18.58 18.71 18.84 19.57 20.66

Further known sources of error: the phonons' missing dipole–dipole term.
